# Inelastic neutron scattering: Ge2Bi3Sb3F32, polymorph S76

The nominal charges in Ge2Bi3Sb3F32 are Ge +4, Bi +3, Sb +5 and F -1.

Inelastic neutron scattering of polymorph S76: peaks of a powder's coherent one-phonon spectrum at 20 K, from the learned potential's phonons, averaged over Q from 2 to 10 1/Å
A peak is a bin, 1.30 meV wide, that stands over three combined standard errors above the dip between it and any higher one. The search starts after the first bin that lies wholly above 0.1 THz, and at most the ten highest are listed.
| Energy (meV) | THz | S (fm² per meV and atom) | Standard error of S over ten batches of directions |
| --- | --- | --- | --- |
| 8.4 | 2.04 | 0.2123 | ±0.0027 |
| 11.0 | 2.67 | 0.1896 | ±0.0015 |
| 17.5 | 4.23 | 0.0889 | ±0.0014 |
| 20.1 | 4.86 | 0.0758 | ±0.0011 |
| 24.0 | 5.80 | 0.0820 | ±0.0007 |
| 26.6 | 6.43 | 0.0720 | ±0.0011 |
| 35.7 | 8.62 | 0.0873 | ±0.0004 |
| 39.6 | 9.56 | 0.0410 | ±0.0004 |
| 43.4 | 10.51 | 0.0230 | ±0.0003 |
| 46.0 | 11.13 | 0.0255 | ±0.0004 |

Limits and warnings
The bars cover the sampling alone. Incoherent scattering, absorption, scattering by several phonons and the modes' widths are left out, as is which Q and E an instrument can reach.
With the force constants interpolated between the supercell's own wave vectors, S76 has imaginary modes down to 0.29i THz, which are left out of any sum that meets them. At q = (1/6, 0, 1/6) in the conventional cell's reciprocal axes, interpolation gives 0.29i THz, and a supercell that holds that wave vector gives 0.40 THz. So that mode is an artefact of the interpolation.
In S76 53% of the rms force at 600 K isn't harmonic, so its values at that temperature and above are rough.
No separate long-range electric term is added to the phonons, so the splitting of longitudinal from transverse optical modes is missing at Γ and rough near it.

Wall time and hardware
The phonons, the pair distributions and the neutron spectra together, in the learned potential, for S76 (40 atoms in the cell): 64 s on one H100 and 20 CPU cores, both shared with up to five other calculations.
